# Inelastic neutron scattering: KTlV6Ag2Au2O18, polymorph S185

The nominal charges in KTlV6Ag2Au2O18 are K +1, Tl +1, V +5, Ag +1, Au +1 and O -2.

Inelastic neutron scattering of polymorph S185: peaks of a powder's coherent one-phonon spectrum at 20 K, from the learned potential's phonons, averaged over Q from 2 to 10 1/Å
A peak is a bin, 1.29 meV wide, that stands over three combined standard errors above the dip between it and any higher one. The search starts after the first bin that lies wholly above 0.1 THz, and at most the ten highest are listed.
| Energy (meV) | THz | S (fm² per meV and atom) | Standard error of S over ten batches of directions |
| --- | --- | --- | --- |
| 4.5 | 1.09 | 0.1760 | ±0.0025 |
| 7.1 | 1.72 | 0.1314 | ±0.0018 |
| 12.3 | 2.97 | 0.0594 | ±0.0009 |
| 16.1 | 3.90 | 0.0679 | ±0.0007 |
| 22.6 | 5.46 | 0.0642 | ±0.0007 |
| 29.1 | 7.02 | 0.0698 | ±0.0010 |
| 39.4 | 9.52 | 0.0280 | ±0.0003 |
| 48.4 | 11.71 | 0.0308 | ±0.0005 |
| 51.0 | 12.33 | 0.0315 | ±0.0005 |
| 54.9 | 13.27 | 0.0252 | ±0.0006 |

Limits and warnings
The bars cover the sampling alone. Incoherent scattering, absorption, scattering by several phonons and the modes' widths are left out, as is which Q and E an instrument can reach.
For Ag in S185 57% of the rms force isn't harmonic at 300 K, so that element's motion is rough from there.
No separate long-range electric term is added to the phonons, so the splitting of longitudinal from transverse optical modes is missing at Γ and rough near it.

Wall time and hardware
The phonons, the pair distributions and the neutron spectra together, in the learned potential, for S185 (60 atoms in the cell): 125 s on one H100 and 20 CPU cores, both shared with up to five other calculations.
